# Searches of neighbouring compositions: BaTi12Zn4

DFT here is VASP in r²SCAN+rVV10. “The potential” is a learned interatomic potential.

BaTi8Zn2, as DFT relaxed it:
Cm; a 104.984, b 4.124, c 4.152, α 90.0, β 92.2, γ 90.0
Ba 2a 0.411 0.500 0.914
Ba 2a 0.306 0.000 0.305
Ba 2a 0.341 0.500 0.843
Ba 2a 0.375 0.000 0.377
Ti 2a 0.258 0.000 0.257
Ti 2a 0.239 0.000 0.739
Ti 2a 0.205 0.500 0.204
Ti 2a 0.187 0.500 0.686
Ti 2a 0.152 0.500 0.652
Ti 2a 0.134 0.500 0.134
Ti 2a 0.115 0.500 0.615
Ti 2a 0.597 0.000 0.097
Ti 2a 0.578 0.000 0.579
Ti 2a 0.558 0.000 0.060
Ti 2a 0.539 0.000 0.541
Ti 2a 0.520 0.000 0.022
Ti 2a 0.501 0.000 0.503
Ti 2a 0.482 0.000 0.984
Ti 2a 0.463 0.000 0.465
Ti 2a 0.444 0.000 0.947
Ti 2a 0.277 0.500 0.276
Ti 2a 0.258 0.500 0.757
Ti 2a 0.239 0.500 0.239
Ti 2a 0.205 0.000 0.704
Ti 2a 0.187 0.000 0.186
Ti 2a 0.152 0.000 0.152
Ti 2a 0.134 0.000 0.634
Ti 2a 0.597 0.500 0.597
Ti 2a 0.577 0.500 0.078
Ti 2a 0.558 0.500 0.560
Ti 2a 0.539 0.500 0.041
Ti 2a 0.520 0.500 0.522
Ti 2a 0.501 0.500 0.003
Ti 2a 0.482 0.500 0.484
Ti 2a 0.463 0.500 0.965
Ti 2a 0.444 0.500 0.447
Zn 2a 0.276 0.000 0.775
Zn 2a 0.222 0.000 0.222
Zn 2a 0.169 0.500 0.169
Zn 2a 0.427 0.000 0.430
Zn 2a 0.291 0.500 0.790
Zn 2a 0.169 0.000 0.669
Zn 2a 0.115 0.000 0.116
Zn 2a 0.222 0.500 0.722
Ba has 12 or 16 neighbours at 3.32–4.74 Å; Ti has 10 or 12 neighbours at 2.58–3.73 Å; Zn has 8 or 12 neighbours at 2.58–3.80 Å.

The relaxation of BaTi8Zn2 on the coarser k-mesh, printed by the script:
step   energy/eV  volume/Å³  force/(eV/Å)  pressure/GPa  cycles
   1  -654.63884    904.666        0.3969        -1.954      50
   2  -654.63884    904.666        0.3969        -1.956      44
   3  -654.71974    886.693        0.3782        -0.673      22
   4  -654.81396    886.981        0.1462          -0.3      22
   5  -654.85036    889.073        0.0352         -0.06      21
   6  -654.86851    893.095        0.0541         0.103      22
   7  -654.87383     894.43        0.0365           0.1      20
   8  -654.86833    900.165        0.0838         0.019      24
   9  -654.87534    898.081        0.0311         0.045      21

VASP's OSZICAR for BaTi8Zn2, on the final 8×8×1 k-mesh:
       N       E                     dE             d eps       ncg     rms          rms(c)
DAV:   1    -0.128198496878E+04   -0.12820E+04   -0.73028E+02 37848   0.169E+02    0.107E+02
DAV:   2    -0.142927610907E+04   -0.14729E+03   -0.28799E+03 37596   0.248E+02    0.112E+02
DAV:   3    -0.817547923073E+03    0.61173E+03   -0.17208E+03 37884   0.249E+02    0.569E+01
DAV:   4    -0.725871600976E+03    0.91676E+02   -0.43575E+02 40176   0.886E+01    0.381E+01
DAV:   5    -0.695374130799E+03    0.30497E+02   -0.19295E+02 39672   0.570E+01    0.305E+01
DAV:   6    -0.684390809477E+03    0.10983E+02   -0.11123E+02 38784   0.425E+01    0.268E+01
DAV:   7    -0.661896022770E+03    0.22495E+02   -0.11283E+02 38448   0.405E+01    0.230E+01
DAV:   8    -0.649908517826E+03    0.11988E+02   -0.72066E+01 39588   0.337E+01    0.145E+01
DAV:   9    -0.658119103305E+03   -0.82106E+01   -0.12818E+02 37356   0.360E+01    0.205E+01
DAV:  10    -0.657896614691E+03    0.22249E+00   -0.11499E+02 38652   0.481E+01    0.915E+00
DAV:  11    -0.655251477744E+03    0.26451E+01   -0.52114E+01 37224   0.263E+01    0.603E+00
DAV:  12    -0.655810333416E+03   -0.55886E+00   -0.17855E+01 38736   0.102E+01    0.561E+00
DAV:  13    -0.655340985399E+03    0.46935E+00   -0.91236E+00 38004   0.682E+00    0.568E+00
DAV:  14    -0.655460120385E+03   -0.11913E+00   -0.49135E+00 36600   0.532E+00    0.500E+00
DAV:  15    -0.655108158687E+03    0.35196E+00   -0.81179E+00 36504   0.594E+00    0.432E+00
DAV:  16    -0.655729625801E+03   -0.62147E+00   -0.43657E+00 38028   0.615E+00    0.310E+00
DAV:  17    -0.655779738206E+03   -0.50112E-01   -0.12242E+00 38136   0.348E+00    0.300E+00
DAV:  18    -0.655501067672E+03    0.27867E+00   -0.79873E-01 35976   0.315E+00    0.258E+00
DAV:  19    -0.655032194638E+03    0.46887E+00   -0.14525E+00 35412   0.269E+00    0.129E+00
DAV:  20    -0.655184210145E+03   -0.15202E+00   -0.74628E-01 36588   0.201E+00    0.157E+00
DAV:  21    -0.655097415872E+03    0.86794E-01   -0.59421E-01 37116   0.168E+00    0.891E-01
DAV:  22    -0.655107410225E+03   -0.99944E-02   -0.16450E-01 36900   0.110E+00    0.757E-01
DAV:  23    -0.655152202562E+03   -0.44792E-01   -0.30809E-01 36096   0.141E+00    0.865E-01
DAV:  24    -0.655112931679E+03    0.39271E-01   -0.12275E-01 35988   0.851E-01    0.488E-01
DAV:  25    -0.655121110113E+03   -0.81784E-02   -0.44218E-02 35796   0.580E-01    0.487E-01
DAV:  26    -0.655119218587E+03    0.18915E-02   -0.45417E-02 37116   0.502E-01    0.272E-01
DAV:  27    -0.655123392877E+03   -0.41743E-02   -0.44863E-02 36120   0.301E-01    0.290E-01
DAV:  28    -0.655120684495E+03    0.27084E-02   -0.27583E-02 35688   0.278E-01    0.119E-01
DAV:  29    -0.655121733677E+03   -0.10492E-02   -0.11121E-02 32556   0.203E-01    0.782E-02
DAV:  30    -0.655122209917E+03   -0.47624E-03   -0.62390E-03 29232   0.197E-01    0.564E-02
DAV:  31    -0.655122528170E+03   -0.31825E-03   -0.39008E-03 26808   0.116E-01    0.291E-02
DAV:  32    -0.655122789066E+03   -0.26090E-03   -0.25826E-03 25356   0.836E-02    0.216E-02
DAV:  33    -0.655122961272E+03   -0.17221E-03   -0.17349E-03 21780   0.633E-02    0.184E-02
DAV:  34    -0.655123076470E+03   -0.11520E-03   -0.12245E-03 21036   0.514E-02    0.113E-02
DAV:  35    -0.655123163322E+03   -0.86852E-04   -0.83234E-04 19044   0.427E-02    0.105E-02
DAV:  36    -0.655123217566E+03   -0.54244E-04   -0.57926E-04 19656   0.356E-02    0.763E-03
DAV:  37    -0.655123255913E+03   -0.38347E-04   -0.40328E-04 18360   0.273E-02    0.518E-03
DAV:  38    -0.655123282730E+03   -0.26816E-04   -0.29206E-04 18024   0.246E-02    0.393E-03
DAV:  39    -0.655123301667E+03   -0.18937E-04   -0.19817E-04 17868   0.212E-02    0.165E-03
DAV:  40    -0.655123315192E+03   -0.13525E-04   -0.13907E-04 17712   0.186E-02    0.182E-03
DAV:  41    -0.655123324605E+03   -0.94131E-05   -0.97902E-05 17592   0.158E-02
   1 F= -.65512332E+03 E0= -.65498085E+03  d E =-.284943E+00

BaTi8Zn3, as DFT relaxed it:
P-1; a 4.199, b 4.204, c 27.301, α 89.8, β 85.7, γ 90.0
Ba 2i 0.289 0.741 0.429
Ti 2i 0.884 0.245 0.235
Ti 2i 0.351 0.244 0.303
Ti 2i 0.053 0.752 0.893
Ti 2i 0.982 0.749 0.037
Ti 2i 0.448 0.748 0.107
Ti 2i 0.518 0.751 0.963
Ti 2i 0.384 0.745 0.235
Ti 2i 0.851 0.744 0.303
Zn 2i 0.916 0.747 0.171
Zn 2i 0.181 0.757 0.632
Zn 2i 0.584 0.753 0.829
Ba has 16 neighbours at 3.40–4.95 Å; Ti has 10 or 12 neighbours at 2.73–2.97 Å; Zn has 8 neighbours at 2.73–3.40 Å.

The relaxation of BaTi8Zn3 on the coarser k-mesh, printed by the script:
step   energy/eV  volume/Å³  force/(eV/Å)  pressure/GPa  cycles
   1  -345.19594    481.648        0.2085        -1.826      59
   2  -345.20699    472.078        0.2268        -0.586      24
   3  -345.27636    472.856        0.1426        -0.004      24
   4   -345.3058    480.113        0.1591        -0.382      26
   5  -345.33231    478.686        0.0849        -0.095      22
   6  -345.34544    479.685         0.043         0.079      21
   7  -345.34647    480.512        0.0185         0.085      18

VASP's OSZICAR for BaTi8Zn3, on the final 8×8×2 k-mesh:
       N       E                     dE             d eps       ncg     rms          rms(c)
DAV:   1    -0.357787967419E+03   -0.35779E+03   -0.39060E+01 39136   0.352E+01    0.181E+01
DAV:   2    -0.114303867267E+04   -0.78525E+03   -0.21694E+03 45480   0.233E+02    0.650E+01
DAV:   3    -0.423458191887E+03    0.71958E+03   -0.57495E+02 43944   0.229E+02    0.467E+01
DAV:   4    -0.323396110953E+03    0.10006E+03   -0.16465E+02 45840   0.701E+01    0.181E+01
DAV:   5    -0.335228161712E+03   -0.11832E+02   -0.75629E+01 43520   0.418E+01    0.155E+01
DAV:   6    -0.343864566495E+03   -0.86364E+01   -0.37128E+01 44784   0.205E+01    0.180E+01
DAV:   7    -0.341500398791E+03    0.23642E+01   -0.24237E+01 42768   0.142E+01    0.130E+01
DAV:   8    -0.340748369097E+03    0.75203E+00   -0.20469E+01 41888   0.131E+01    0.742E+00
DAV:   9    -0.341640386191E+03   -0.89202E+00   -0.15497E+01 42672   0.113E+01    0.344E+00
DAV:  10    -0.342998755998E+03   -0.13584E+01   -0.11384E+01 42168   0.874E+00    0.213E+00
DAV:  11    -0.343802723734E+03   -0.80397E+00   -0.88216E+00 42328   0.729E+00    0.995E-01
DAV:  12    -0.344400247278E+03   -0.59752E+00   -0.58125E+00 42352   0.573E+00    0.121E+00
DAV:  13    -0.344753664210E+03   -0.35342E+00   -0.35855E+00 41936   0.365E+00    0.131E+00
DAV:  14    -0.345093012597E+03   -0.33935E+00   -0.26257E+00 41472   0.292E+00    0.222E+00
DAV:  15    -0.345092925640E+03    0.86956E-04   -0.19939E+00 39504   0.396E+00    0.121E+00
DAV:  16    -0.345196569295E+03   -0.10364E+00   -0.11075E+00 43160   0.212E+00    0.989E-01
DAV:  17    -0.345281658241E+03   -0.85089E-01   -0.75916E-01 42296   0.168E+00    0.116E+00
DAV:  18    -0.345353962075E+03   -0.72304E-01   -0.60971E-01 42552   0.125E+00    0.141E+00
DAV:  19    -0.345388114729E+03   -0.34153E-01   -0.48174E-01 40824   0.104E+00    0.131E+00
DAV:  20    -0.345402758966E+03   -0.14644E-01   -0.35086E-01 37840   0.928E-01    0.100E+00
DAV:  21    -0.345410160286E+03   -0.74013E-02   -0.31044E-01 39824   0.140E+00    0.573E-01
DAV:  22    -0.345450515689E+03   -0.40355E-01   -0.23725E-01 42712   0.139E+00    0.112E+00
DAV:  23    -0.345434661371E+03    0.15854E-01   -0.13286E-01 42312   0.123E+00    0.536E-01
DAV:  24    -0.345439640082E+03   -0.49787E-02   -0.63490E-02 42824   0.480E-01    0.369E-01
DAV:  25    -0.345443517142E+03   -0.38771E-02   -0.39443E-02 37072   0.355E-01    0.319E-01
DAV:  26    -0.345452150649E+03   -0.86335E-02   -0.38600E-02 41864   0.631E-01    0.537E-01
DAV:  27    -0.345445218815E+03    0.69318E-02   -0.36722E-02 41064   0.652E-01    0.657E-02
DAV:  28    -0.345447567927E+03   -0.23491E-02   -0.15133E-02 37024   0.329E-01    0.970E-02
DAV:  29    -0.345448729547E+03   -0.11616E-02   -0.91179E-03 35632   0.241E-01    0.148E-01
DAV:  30    -0.345449042322E+03   -0.31278E-03   -0.53579E-03 32648   0.143E-01    0.123E-01
DAV:  31    -0.345449022464E+03    0.19858E-04   -0.42718E-03 28296   0.171E-01    0.354E-02
DAV:  32    -0.345449293331E+03   -0.27087E-03   -0.23502E-03 32736   0.110E-01    0.437E-02
DAV:  33    -0.345449398726E+03   -0.10540E-03   -0.14553E-03 25304   0.741E-02    0.192E-02
DAV:  34    -0.345449492582E+03   -0.93855E-04   -0.97443E-04 20704   0.587E-02    0.722E-03
DAV:  35    -0.345449559290E+03   -0.66709E-04   -0.65652E-04 21048   0.445E-02    0.110E-02
DAV:  36    -0.345449603576E+03   -0.44286E-04   -0.44305E-04 20064   0.381E-02    0.129E-02
DAV:  37    -0.345449627899E+03   -0.24323E-04   -0.30205E-04 19888   0.374E-02    0.254E-03
DAV:  38    -0.345449647725E+03   -0.19826E-04   -0.19883E-04 19816   0.246E-02    0.256E-03
DAV:  39    -0.345449661145E+03   -0.13420E-04   -0.13383E-04 19656   0.249E-02    0.264E-03
DAV:  40    -0.345449670377E+03   -0.92324E-05   -0.91817E-05 19560   0.166E-02    0.296E-03
DAV:  41    -0.345449676752E+03   -0.63753E-05   -0.61756E-05 19504   0.179E-02
   1 F= -.34544968E+03 E0= -.34538605E+03  d E =-.127259E+00

The lowest states of the two searches for BaTi7Zn2, in the potential:
group  atoms  Å³/atom  meV/atom
Amm2      20    20.92       0.0
Pmma      20    19.43       1.4
Imma      20    19.47       4.3
Cm        20    20.72       5.5
Amm2      20    20.85      13.2
Amm2      20    20.78      16.7
Cm        20    20.78      16.8
Amm2      40    20.86      16.8
Cm        40    21.04      19.0
P1        40    20.92      20.8
Cmcm      20    20.77      21.5
Amm2      20    20.71      23.6

The lowest of them:
P1; a 4.143, b 4.143, c 24.463, α 90.0, β 94.8, γ 90.0
Ba 0.732 0.982 0.882
Ba 0.308 0.480 0.029
Ti 0.160 0.982 0.738
Ti 0.004 0.981 0.425
Ti 0.920 0.981 0.255
Ti 0.120 0.482 0.659
Ti 0.045 0.482 0.507
Ti 0.962 0.481 0.340
Ti 0.880 0.481 0.174
Ti 0.660 0.482 0.738
Ti 0.504 0.481 0.425
Ti 0.420 0.481 0.255
Ti 0.620 0.982 0.659
Ti 0.545 0.982 0.507
Ti 0.462 0.981 0.340
Ti 0.380 0.981 0.174
Zn 0.082 0.982 0.583
Zn 0.198 0.482 0.815
Zn 0.582 0.482 0.583
Zn 0.842 0.980 0.097
Ba has 16 neighbours at 3.36–4.64 Å; Ti has 10 or 12 neighbours at 2.77–2.94 Å; Zn has 8 neighbours at 2.77–3.36 Å.

The lowest states of the two searches for BaTi8Zn3, in the potential:
group  atoms  Å³/atom  meV/atom
P-1       24    20.07       0.0
Amm2      24    19.90       5.5
Amm2      24    19.85       8.5
Amm2      24    19.94      10.4
Amm2      24    19.98      11.8
Amm2      24    19.92      14.1
P-1       48    20.52      15.3
P1        48    20.53      15.3
P1        48    20.52      15.4
P1        48    20.53      15.6
P1        48    20.28      25.0
Cc        48    20.39      25.8

The lowest of them:
P-1; a 4.171, b 4.171, c 27.758, α 90.0, β 94.3, γ 90.0
Ba 2i 0.283 0.249 0.564
Ti 2i 0.880 0.749 0.760
Ti 2i 0.346 0.749 0.690
Ti 2i 0.054 0.250 0.109
Ti 2i 0.981 0.250 0.962
Ti 2i 0.446 0.250 0.891
Ti 2i 0.519 0.250 0.038
Ti 2i 0.380 0.249 0.759
Ti 2i 0.845 0.249 0.690
Zn 2i 0.913 0.249 0.826
Zn 2i 0.188 0.251 0.377
Zn 2i 0.587 0.251 0.174
Ba has 16 neighbours at 3.36–4.64 Å; Ti has 10 or 12 neighbours at 2.76–2.95 Å; Zn has 8 neighbours at 2.76–3.36 Å.

The lowest states of the two searches for BaTi6Zn2, in the potential:
group  atoms  Å³/atom  meV/atom
P1        18    22.05       0.0
R3m       18    21.96       5.5
Cm        18    21.92       6.5
Cm        18    21.98       7.3
R3m       18    21.88       8.6
Pc        36    21.93      12.9
Pc        36    21.65      16.3
P1        36    21.65      16.5
P1        36    21.65      16.6
P1        36    21.65      17.4
P1        36    21.42      17.5
P1        54    21.63      17.5

The lowest of them:
P1; a 4.563, b 4.563, c 22.160, α 95.7, β 90.1, γ 120.0
Ba 0.964 0.093 0.091
Ba 0.235 0.626 0.908
Ti 0.496 0.149 0.691
Ti 0.142 0.443 0.630
Ti 0.851 0.859 0.757
Ti 0.369 0.901 0.309
Ti 0.099 0.358 0.500
Ti 0.680 0.525 0.242
Ti 0.055 0.274 0.369
Ti 0.454 0.067 0.564
Ti 0.808 0.775 0.628
Ti 0.766 0.692 0.499
Ti 0.411 0.983 0.435
Ti 0.723 0.609 0.371
Zn 0.536 0.228 0.811
Zn 0.015 0.194 0.246
Zn 0.329 0.823 0.188
Zn 0.183 0.524 0.754
Ba has 16 neighbours at 3.39–4.83 Å; Ti has 10 to 14 neighbours at 2.63–3.02 Å; Zn has 7 or 8 neighbours at 2.64–3.41 Å.

The lowest states of the two searches for BaTi8Zn2, in the potential:
group  atoms  Å³/atom  meV/atom
Imm2      44    20.56       0.0
Cm        44    20.48      30.1
Imm2      44    20.49      30.9
Imm2      44    20.40      32.0
Amm2      44    20.58      33.2
I4mm      44    20.47      37.0
Cm        22    20.27      59.3
P1        44    20.06      62.7
P1        44    20.06      63.4
Cm        22    20.18      63.6
Cm        22    19.98      65.9
Cm        22    19.95      67.8

The lowest of them:
P1; a 4.131, b 4.148, c 52.878, α 87.8, β 87.8, γ 90.0
Ba 0.091 0.090 0.594
Ba 0.690 0.690 0.398
Ba 0.155 0.155 0.464
Ba 0.623 0.623 0.528
Ti 0.740 0.740 0.299
Ti 0.759 0.259 0.261
Ti 0.294 0.794 0.191
Ti 0.313 0.313 0.154
Ti 0.348 0.348 0.084
Ti 0.366 0.866 0.047
Ti 0.385 0.384 0.009
Ti 0.404 0.903 0.971
Ti 0.423 0.421 0.933
Ti 0.442 0.941 0.894
Ti 0.462 0.460 0.855
Ti 0.481 0.980 0.816
Ti 0.501 0.499 0.777
Ti 0.520 0.018 0.738
Ti 0.539 0.538 0.698
Ti 0.558 0.057 0.661
Ti 0.221 0.721 0.338
Ti 0.240 0.240 0.299
Ti 0.259 0.759 0.262
Ti 0.794 0.294 0.191
Ti 0.813 0.813 0.154
Ti 0.847 0.847 0.084
Ti 0.866 0.366 0.047
Ti 0.904 0.403 0.971
Ti 0.923 0.922 0.933
Ti 0.942 0.441 0.894
Ti 0.962 0.960 0.855
Ti 0.981 0.480 0.816
Ti 0.001 0.999 0.777
Ti 0.020 0.518 0.738
Ti 0.040 0.038 0.698
Ti 0.058 0.557 0.661
Zn 0.721 0.222 0.336
Zn 0.777 0.777 0.226
Zn 0.330 0.830 0.119
Zn 0.576 0.574 0.625
Zn 0.205 0.205 0.369
Zn 0.830 0.330 0.119
Zn 0.885 0.884 0.009
Zn 0.276 0.277 0.226
Ba has 12 or 16 neighbours at 3.31–4.56 Å; Ti has 10 or 12 neighbours at 2.64–3.80 Å; Zn has 8 or 12 neighbours at 2.64–3.86 Å.

The lowest states of the two searches for BaTi5Zn2, in the potential:
group  atoms  Å³/atom  meV/atom
P1        64    22.24       0.0
P1        32    22.06       0.2
Amm2      32    22.31       2.3
P1        32    21.31       5.2
Amm2      16    21.62       6.0
Pmm2      32    21.68       6.4
Cc        64    21.98       7.3
P1        64    21.91       8.5
Imm2      32    22.14       8.8
P1        64    21.20       8.8
P1        32    21.25      10.0
P-1       32    21.19      12.3

The lowest of them:
P1; a 8.176, b 8.306, c 21.164, α 84.4, β 84.5, γ 90.0
Ba 0.000 0.995 0.308
Ba 0.155 0.147 0.478
Ba 0.505 0.886 0.313
Ba 0.397 0.385 0.308
Ba 0.647 0.886 0.523
Ba 0.157 0.649 0.471
Ba 0.641 0.386 0.523
Ba 0.890 0.491 0.313
Ti 0.240 0.977 0.153
Ti 0.010 0.002 0.062
Ti 0.554 0.546 0.884
Ti 0.825 0.570 0.786
Ti 0.603 0.595 0.687
Ti 0.487 0.727 0.154
Ti 0.260 0.752 0.061
Ti 0.305 0.796 0.883
Ti 0.078 0.320 0.787
Ti 0.355 0.844 0.689
Ti 0.484 0.226 0.153
Ti 0.260 0.252 0.061
Ti 0.305 0.296 0.883
Ti 0.078 0.820 0.787
Ti 0.355 0.345 0.689
Ti 0.739 0.978 0.154
Ti 0.511 0.001 0.062
Ti 0.054 0.546 0.882
Ti 0.331 0.570 0.786
Ti 0.101 0.593 0.695
Ti 0.735 0.479 0.154
Ti 0.510 0.501 0.062
Ti 0.055 0.046 0.882
Ti 0.331 0.070 0.786
Ti 0.101 0.093 0.694
Ti 0.990 0.231 0.154
Ti 0.760 0.251 0.062
Ti 0.804 0.296 0.883
Ti 0.579 0.821 0.785
Ti 0.850 0.345 0.689
Ti 0.987 0.730 0.154
Ti 0.760 0.752 0.061
Ti 0.804 0.796 0.883
Ti 0.579 0.321 0.785
Ti 0.850 0.844 0.689
Ti 0.235 0.480 0.153
Ti 0.009 0.502 0.062
Ti 0.554 0.046 0.883
Ti 0.826 0.070 0.786
Ti 0.603 0.095 0.687
Zn 0.783 0.523 0.972
Zn 0.894 0.616 0.601
Zn 0.031 0.274 0.971
Zn 0.125 0.368 0.602
Zn 0.215 0.706 0.244
Zn 0.033 0.774 0.971
Zn 0.124 0.865 0.602
Zn 0.282 0.525 0.972
Zn 0.355 0.617 0.601
Zn 0.282 0.024 0.972
Zn 0.358 0.116 0.603
Zn 0.532 0.774 0.972
Zn 0.716 0.207 0.239
Zn 0.533 0.274 0.972
Zn 0.783 0.025 0.972
Zn 0.890 0.117 0.603
Ba has 12 to 15 neighbours at 3.23–4.96 Å; Ti has 10 to 12 neighbours at 2.71–4.01 Å; Zn has 7 to 10 neighbours at 2.71–3.45 Å.

The lowest states of the two searches for BaTi7Zn3, in the potential:
group   atoms  Å³/atom  meV/atom
Imm2       22    20.12       0.0
Imm2       22    20.18       1.4
Cm         22    20.21       4.8
I4/mmm     22    19.91       6.4
Imm2       22    19.98       7.0
Cm         22    20.12       8.3
Imm2       22    20.10      11.1
P4mm       22    20.06      17.2
Cm         44    20.28      18.4
P1         44    20.20      19.5
Cm         44    20.20      19.5
Pm         22    20.00      19.7

The lowest of them:
Imm2; a 4.069, b 4.094, c 53.153, α 90.0, β 90.0, γ 90.0
Ba 2a 0.500 0.500 0.775
Ba 2a 0.000 0.000 0.844
Ti 2b 0.000 0.500 0.559
Ti 2b 0.500 0.000 0.559
Ti 2b 0.000 0.500 0.707
Ti 2b 0.500 0.000 0.984
Ti 2b 0.000 0.500 0.631
Ti 2a 0.000 0.000 0.945
Ti 2a 0.000 0.000 0.669
Ti 2a 0.000 0.000 0.523
Ti 2a 0.500 0.500 0.669
Ti 2b 0.000 0.500 0.983
Ti 2b 0.500 0.000 0.631
Ti 2b 0.500 0.000 0.707
Ti 2b 0.500 0.000 0.906
Ti 2a 0.500 0.500 0.945
Zn 2a 0.500 0.500 0.875
Zn 2b 0.000 0.500 0.907
Zn 2a 0.000 0.000 0.743
Zn 2a 0.500 0.500 0.595
Zn 2a 0.500 0.500 0.522
Zn 2a 0.000 0.000 0.595
Ba has 14 or 16 neighbours at 3.30–4.68 Å; Ti has 10 or 12 neighbours at 2.65–3.87 Å; Zn has 8 or 12 neighbours at 2.65–3.92 Å.
